# A shear to the peak of the stress for CrI3: Lu2Cr3I12F3

Its self-consistent runs, the preliminary ones and those for corrections included. Energies and band edges depend on the program, functional, cutoff and k-points. A gap that is reported also takes in k-points off these meshes. This build of our DFT code has its own zero of energy, so its totals and levels can't be compared with an earlier build's, and its gaps can differ too
| Program | Functional | Cutoff (eV) | Cell | Å³/atom | k-points | Energy (eV) | Band edges on its mesh (eV) | Pressure (GPa) | Largest force (eV/Å) |
| --- | --- | --- | --- | --- | --- | --- | --- | --- | --- |
| Our DFT code | r2scan+rvv10 (spin) | 500 | Cr2I6 | 34.345 | 10 | −23.23395 | −6.9367 −5.5779 | −0.202 | 0.0219 |
| Our DFT code | r2scan+rvv10 (spin) | 500 | Cr2I6 | 34.093 | 10 | −23.23500 | −6.9291 −5.5701 | −0.000 | 0.0001 |
| Our DFT code | r2scan+rvv10 (spin) | 500 | Cr2I6 | 34.093 | 35 | −23.23484 | −6.9291 −5.5701 | 0.000 | 0.0003 |
| Our DFT code | r2scan+rvv10 (spin) | 500 | Cr2I6 | 34.093 | 31 | −23.23413 | −6.9239 −5.5686 | 0.004 | 0.0004 |
| Our DFT code | r2scan+rvv10 (spin) | 500 | Cr2I6 | 34.434 | 31 | −23.22964 | −6.9207 −5.5767 | −0.214 | 0.0002 |
| Our DFT code | r2scan+rvv10 (spin) | 500 | Cr2I6 | 34.434 | 31 | −23.23029 | −6.9284 −5.5740 | −0.218 | 0.0008 |
| Our DFT code | r2scan+rvv10 (spin) | 500 | Cr2I6 | 34.434 | 31 | −23.23230 | −6.9190 −5.5586 | −0.105 | 0.0014 |
| Our DFT code | r2scan+rvv10 (spin) | 500 | Cr2I6 | 34.093 | 31 | −23.23245 | −6.9023 −5.5661 | 0.005 | 0.0015 |
| Our DFT code | r2scan+rvv10 (spin) | 500 | Cr2I6 | 34.093 | 31 | −23.23355 | −6.9219 −5.5671 | 0.006 | 0.0002 |
| Our DFT code | r2scan+rvv10 (spin) | 500 | Cr2I6 | 34.104 | 31 | −23.23415 | −6.9270 −5.5677 | 0.002 | 0.0019 |
| Our DFT code | r2scan+rvv10 (spin) | 500 | Cr2I6 | 34.137 | 31 | −23.22443 | −6.9199 −5.5823 | 0.026 | 0.0006 |
| Our DFT code | r2scan+rvv10 (spin) | 500 | Cr2I6 | 34.227 | 31 | −23.22456 | −6.9180 −5.5793 | −0.004 | 0.0007 |
| Our DFT code | r2scan+rvv10 (spin) | 500 | Cr2I6 | 34.218 | 31 | −23.22457 | −6.9169 −5.5800 | −0.002 | 0.0021 |
| Our DFT code | r2scan+rvv10 (spin) | 500 | Cr2I6 | 34.115 | 31 | −23.23199 | −6.9244 −5.5733 | 0.004 | 0.0002 |
| Our DFT code | r2scan+rvv10 (spin) | 500 | Cr2I6 | 34.129 | 31 | −23.23199 | −6.9238 −5.5724 | 0.002 | 0.0013 |
| Our DFT code | r2scan+rvv10 (spin) | 500 | Cr2I6 | 34.155 | 31 | −23.22870 | −6.9210 −5.5771 | 0.004 | 0.0001 |
| Our DFT code | r2scan+rvv10 (spin) | 500 | Cr2I6 | 34.175 | 31 | −23.22870 | −6.9204 −5.5765 | −0.003 | 0.0002 |
| Our DFT code | r2scan+rvv10 (spin) | 500 | Cr2I6 | 34.221 | 31 | −23.22457 | −6.9174 −5.5796 | −0.003 | 0.0001 |
| Our DFT code | r2scan+rvv10 (spin) | 500 | Cr2I6 | 34.218 | 31 | −23.22457 | −6.9172 −5.5801 | −0.002 | 0.0024 |
| Our DFT code | r2scan+rvv10 (spin) | 500 | Cr2I6 | 34.206 | 31 | −23.22453 | −6.9168 −5.5796 | 0.006 | 0.0004 |
| Our DFT code | r2scan+rvv10 (spin) | 500 | Cr2I6 | 34.215 | 31 | −23.22457 | −6.9172 −5.5796 | 0.001 | 0.0003 |
| Our DFT code | r2scan+rvv10 (spin) | 500 | Cr2I6 | 34.255 | 31 | −23.21985 | −6.9141 −5.5822 | 0.008 | 0.0001 |
| Our DFT code | r2scan+rvv10 (spin) | 500 | Cr2I6 | 34.275 | 31 | −23.21988 | −6.9138 −5.5816 | −0.000 | 0.0002 |
| Our DFT code | r2scan+rvv10 (spin) | 500 | Cr2I6 | 34.334 | 31 | −23.21491 | −6.9107 −5.5831 | 0.000 | 0.0001 |
| Our DFT code | r2scan+rvv10 (spin) | 500 | Cr2I6 | 34.393 | 31 | −23.20991 | −6.9079 −5.5842 | 0.001 | 0.0001 |
| Our DFT code | r2scan+rvv10 (spin) | 500 | Cr2I6 | 34.401 | 31 | −23.20992 | −6.9065 −5.5838 | 0.000 | 0.0001 |
| Our DFT code | r2scan+rvv10 (spin) | 500 | Cr2I6 | 34.469 | 31 | −23.20514 | −6.9027 −5.5841 | −0.001 | 0.0001 |
